# Powder patterns and thermal motion: Ba5Eu2Se4O16, polymorph S11

DFT here is VASP in r²SCAN+rVV10.

The nominal charges in Ba5Eu2Se4O16 are Ba +2, Eu +3, Se +4 and O -2.

Conventional cell of polymorph S11 at 300 K, from DFT's static cell and the learned potential's expansion by zero-point and thermal motion together
| Space group | a (Å) | b | c | α (°) | β | γ |
| --- | --- | --- | --- | --- | --- | --- |
| P-1 | 8.952 | 9.106 | 11.848 | 89.9 | 91.7 | 90.1 |

Its highest X-ray peaks from 2θ = 3.1° to 70°, simulated for a wavelength of 1.5406 Å and lines 0.12° wide, each given by the reflection that adds the most at its top, and how far the learned potential's own cell would shift that
| h k l | d (Å) | 2θ (°) | Peak's height (highest = 100) | Shift in 2θ (°) |
| --- | --- | --- | --- | --- |
| 0 0 1 | 11.843 | 7.46 | 70 | 0.00 |
| 2 2 0 | 3.187 | 27.97 | 93 | 0.04 |
| 2 0 −3 | 3.005 | 29.71 | 57 | 0.08 |
| 0 2 −3 | 2.981 | 29.95 | 100 | −0.12 |
| 2 0 3 | 2.917 | 30.62 | 56 | −0.10 |
| 4 0 0 | 2.237 | 40.29 | 34 | −0.03 |

Mean square displacements in S11 at 300 K, in the learned potential (Å²)
| O | Se | Ba | Eu |
| --- | --- | --- | --- |
| 0.0175 | 0.0091 | 0.0120 | 0.0063 |

Limits and warnings
Texture, absorption, anomalous scattering and diffuse scattering are left out.
The neutron pattern is the nuclei's alone, with no magnetic lines.
Neutrons are strongly absorbed by natural Eu, and that absorption is left out.
With the force constants interpolated between the supercell's own wave vectors, S11 has imaginary modes down to 0.13i THz, which are left out of any sum that meets them. At q = (0, 1/8, 0) in the conventional cell's reciprocal axes, interpolation gives 0.13i THz, and a supercell that holds that wave vector gives 0.25 THz. So that mode is an artefact of the interpolation.
In S11 45% of the rms force at 600 K isn't harmonic, so its values at that temperature and above are rough.
No separate long-range electric term is added to the phonons, so the splitting of longitudinal from transverse optical modes is missing at Γ and rough near it.
